# Carrier masses: Sc2SnI8, polymorph S7

The nominal charges in Sc2SnI8 are Sc +3, Sn +2 and I -1.

Band edges (VASP, r²SCAN without spin–orbit coupling; interpolated by BoltzTraP2)
| State | Share that it stands for at 300 K | k-points | Valence top (eV) | Conduction bottom (eV) | Gap (eV) | Fit's miss at held-out points (meV) |
| --- | --- | --- | --- | --- | --- | --- |
| S7 | 1.00 | 66 | 2.571 | 4.441 | 1.870 | 1.7 |

Effective masses at 300 K and a net doping of 10¹⁷ per cm³, in mₑ (BoltzTraP2; the conductivity mass is the harmonic mean of three perpendicular axes; k and [u v w], a lattice direction within 8°, refer to the cell that was run, which may be oblique and unlike the conventional one, and directions in round brackets are Cartesian in its frame; ± is the largest change with a tenth of the k-points left out)
| State | Carriers | Edge's character in the run that relaxed the cell | Edge at k | Valleys there, with spin | Band's width (eV) | Conductivity mass | Lightest | Heaviest | Density-of-states mass |
| --- | --- | --- | --- | --- | --- | --- | --- | --- | --- |
| S7 | holes | I p 77%, Sn s 17% | (0.083, 0, 0.5), in a valley that is flat to 6 meV as far as (0, 0, 0.5) | 2 | 0.34 | 2.10 ± 0.03 | 1.2 along [0 0 1] | 17 along (−0.03, 0.91, 0.41) | 3.4 |
| S7 | electrons | Sc d 90% | (0.5, 0.5, 0) | 4 | 0.09 | 10.8 ± 0.3 | 5.0 along [1 0 0] | over 30 along (0.05, 0.88, 0.48) | 7.6 |

The undoped crystal, with the gap for atoms at rest widened by 1.14 eV, as the dielectric-dependent hybrid of r²SCAN widens it
| State | T (K) | Gap (eV) | N_c (per cm³) | N_v (per cm³) | Carriers of each kind (per cm³) |
| --- | --- | --- | --- | --- | --- |
| S7 | 300 | 3.01 | 5.2×10²⁰ | 1.5×10²⁰ | 1.5×10⁻⁵ |
| S7 | 600 | 3.01 | 1.3×10²¹ | 3.7×10²⁰ | 1.6×10⁸ |
| S7 | 900 | 3.01 | 2.2×10²¹ | 5.8×10²⁰ | 4.2×10¹² |

The doped crystal at 300 K with one time between collisions (none for a conductivity mass over 3, and no Hall factor across an axis with such a mass)
| State | Carriers | Hall factor at 10¹⁷, for a field along the lightest, middle and heaviest axes |
| --- | --- | --- |
| S7 | holes | none, none, 0.64 |

No mobility from the Boltzmann equation
For holes: It would need the static permittivity and the elastic constants of this cell from DFT.
For electrons: The electrons' conductivity mass is over 3 electron masses, so they would go only about an atomic spacing between collisions, and band transport doesn't describe them.

Wall time and hardware
VASP, r²SCAN, the density and the bands at 66 k-points, with their fit; 44 atoms; 8296 s on 60 CPUs (Intel Xeon)
BoltzTraP2, four fits of the bands with their transport sums; 44 atoms; 20 s on 4 CPUs (Intel Xeon @ 2.80GHz)
BoltzTraP2, one fit with the sums for the Hall factor; 44 atoms; 8 s on 16 CPUs (AMD EPYC)
